# More states and competing phases in DFT: Ta5Sb4As5Se8N18

DFT here is VASP in r²SCAN+rVV10.

N, as DFT relaxed it:
P42/mnm; a 3.963, b 3.963, c 5.140, α 90.0, β 90.0, γ 90.0
N 4f 0.902 0.902 0.000
N–N contacts of 1.10 Å.

The relaxation of N on the coarser k-mesh, printed by the script:
step  energy/eV  volume/Å³  force/(eV/Å)  pressure/GPa  cycles
   1  -36.09055     89.163        0.7985          0.74       8
   2   -36.0929     87.388        0.8177         0.817       9
   3  -36.09998     82.655        0.3877         0.419       8
   4  -36.10111     82.069        0.0048        -0.115       8
   5  -36.10132     81.142        0.0217        -0.126       8
   6  -36.10168     80.093        0.0029        -0.033       7
   7  -36.10164     80.718        0.0047        -0.097       9

VASP's OSZICAR for N, on the final 8×8×7 k-mesh:
       N       E                     dE             d eps       ncg     rms          rms(c)
DAV:   1    -0.361053631932E+02   -0.36105E+02   -0.62533E-01  2880   0.129E+01    0.654E-01
DAV:   2    -0.361016075842E+02    0.37556E-02   -0.13183E-02  3856   0.107E+00    0.344E-01
DAV:   3    -0.361016013584E+02    0.62258E-05   -0.34395E-03  4232   0.624E-01    0.723E-02
DAV:   4    -0.361016443122E+02   -0.42954E-04   -0.12937E-04  4576   0.113E-01    0.242E-02
DAV:   5    -0.361016557763E+02   -0.11464E-04   -0.96922E-06  3792   0.270E-02    0.373E-03
DAV:   6    -0.361016569984E+02   -0.12221E-05   -0.75123E-07  3240   0.107E-02    0.120E-03
DAV:   7    -0.361016577201E+02   -0.72174E-06   -0.36363E-07  3216   0.700E-03
   1 F= -.36101658E+02 E0= -.36101658E+02  d E =-.258984E-11

Ta3N5, as DFT relaxed it:
Cmcm; a 3.868, b 10.249, c 10.278, α 90.0, β 90.0, γ 90.0
Ta 4c 0.500 0.303 0.750
Ta 8f 0.000 0.133 0.940
N 8f 0.500 0.453 0.881
N 8f 0.000 0.308 0.074
N 4c 0.500 0.263 0.250
Ta has 6 N at 1.95–2.26 Å.

The relaxation of Ta3N5 on the coarser k-mesh, printed by the script:
step   energy/eV  volume/Å³  force/(eV/Å)  pressure/GPa  cycles
   1  -415.13778    203.975        0.1818        -0.285      10
   2  -415.14207    203.718        0.0209          0.03      10
   3  -415.14213    203.734        0.0018         0.018      12

VASP's OSZICAR for Ta3N5, on the final 6×5×3 k-mesh:
       N       E                     dE             d eps       ncg     rms          rms(c)
DAV:   1    -0.415179261162E+03   -0.41518E+03   -0.60288E+00  6719   0.170E+01    0.856E+01
DAV:   2    -0.415148685386E+03    0.30576E-01   -0.15963E-01  8672   0.273E+00    0.546E+01
DAV:   3    -0.415150714419E+03   -0.20290E-02   -0.34907E-02  7917   0.120E+00    0.829E-01
DAV:   4    -0.415149983243E+03    0.73118E-03   -0.35478E-03  9192   0.503E-01    0.541E-01
DAV:   5    -0.415149929767E+03    0.53476E-04   -0.48868E-04  6936   0.120E-01    0.189E-01
DAV:   6    -0.415149914475E+03    0.15292E-04   -0.50201E-05  7424   0.459E-02    0.207E-02
DAV:   7    -0.415149910928E+03    0.35468E-05   -0.38548E-06  4016   0.198E-02
   1 F= -.41514991E+03 E0= -.41514991E+03  d E =-.601547E-45

AsSe, as DFT relaxed it:
P21/c; a 6.741, b 14.132, c 10.064, α 90.0, β 113.9, γ 90.0
As 4e 0.363 0.014 0.116
As 4e 0.561 0.859 0.429
As 4e 0.146 0.872 0.324
As 4e 0.332 0.838 0.039
Se 4e 0.657 0.005 0.351
Se 4e 0.092 0.024 0.211
Se 4e 0.609 0.766 0.246
Se 4e 0.045 0.786 0.102
As has 2 Se at 2.38–2.40 Å; As–As contacts of 2.57–2.59 Å.

The relaxation of AsSe on the coarser k-mesh, printed by the script:
step   energy/eV  volume/Å³  force/(eV/Å)  pressure/GPa  cycles
   1   -458.3433     976.34        0.1172        -0.821      10
   2  -458.44571    956.941        0.1155        -0.696      11
   3  -458.60104    925.088        0.0894         -0.47      12
   4  -458.69786    892.624        0.0432        -0.157      11
   5  -458.71424    871.446        0.0217         0.052      10
   6  -458.71274    872.064        0.0325         0.058      10
   7  -458.71667    876.747        0.0066        -0.002      10

VASP's OSZICAR for AsSe, on the final 4×3×2 k-mesh:
       N       E                     dE             d eps       ncg     rms          rms(c)
DAV:   1    -0.458950944814E+03   -0.45895E+03   -0.85856E+00  6032   0.129E+01    0.183E+00
DAV:   2    -0.458952565207E+03   -0.16204E-02   -0.29913E-01  6624   0.387E+00    0.105E+00
DAV:   3    -0.458947879490E+03    0.46857E-02   -0.87651E-02  7152   0.198E+00    0.203E-01
DAV:   4    -0.458949834458E+03   -0.19550E-02   -0.27333E-02  6400   0.175E+00    0.107E-01
DAV:   5    -0.458950125691E+03   -0.29123E-03   -0.53839E-03  8152   0.664E-01    0.531E-02
DAV:   6    -0.458950372568E+03   -0.24688E-03   -0.31245E-03  7960   0.441E-01    0.254E-02
DAV:   7    -0.458950409199E+03   -0.36631E-04   -0.81481E-04  6592   0.265E-01    0.855E-03
DAV:   8    -0.458950467124E+03   -0.57926E-04   -0.62403E-04  6416   0.137E-01    0.614E-03
DAV:   9    -0.458950474981E+03   -0.78563E-05   -0.51551E-05  4736   0.311E-02
   1 F= -.45895047E+03 E0= -.45895047E+03  d E =-.299621E-12

SbAsSe3, as DFT relaxed it:
Pnma; a 9.726, b 3.876, c 13.766, α 90.0, β 90.0, γ 90.0
Sb 4c 0.025 0.750 0.134
As 4c 0.351 0.250 0.059
Se 4c 0.198 0.250 0.210
Se 4c 0.497 0.750 0.122
Se 4c 0.164 0.750 0.970
Sb has 5 Se at 2.62–3.03 Å; As has 6 Se at 2.55–2.93 Å.

The relaxation of SbAsSe3 on the coarser k-mesh, printed by the script:
step   energy/eV  volume/Å³  force/(eV/Å)  pressure/GPa  cycles
   1  -332.40972    544.361         0.192        -0.968      10
   2  -332.47171    533.535        0.2037        -0.585       9
   3  -332.52823    513.091        0.0578         0.257      11
   4  -332.53704    518.145         0.027          0.07      11
   5  -332.53741    518.908        0.0077         0.011      10

VASP's OSZICAR for SbAsSe3, on the final 6×3×2 k-mesh:
       N       E                     dE             d eps       ncg     rms          rms(c)
DAV:   1    -0.332455673853E+03   -0.33246E+03   -0.47132E+00  6392   0.167E+01    0.121E+00
DAV:   2    -0.332467837504E+03   -0.12164E-01   -0.26973E-01  7264   0.624E+00    0.869E-01
DAV:   3    -0.332474536562E+03   -0.66991E-02   -0.49415E-02  7696   0.176E+00    0.467E-01
DAV:   4    -0.332476408972E+03   -0.18724E-02   -0.53144E-03  7024   0.553E-01    0.161E-01
DAV:   5    -0.332476488233E+03   -0.79261E-04   -0.13536E-03  7112   0.242E-01    0.453E-02
DAV:   6    -0.332476437800E+03    0.50433E-04   -0.15349E-04  6504   0.157E-01    0.213E-02
DAV:   7    -0.332476416433E+03    0.21366E-04   -0.53973E-05  4792   0.577E-02    0.777E-03
DAV:   8    -0.332476407066E+03    0.93677E-05   -0.45808E-06  3200   0.518E-02    0.173E-03
DAV:   9    -0.332476408128E+03   -0.10618E-05   -0.31192E-06  3128   0.322E-02
   1 F= -.33247641E+03 E0= -.33247641E+03  d E =-.903747E-20

As8Se9, as DFT relaxed it:
P2/c; a 10.159, b 9.982, c 9.565, α 90.0, β 102.7, γ 90.0
As 4g 0.378 0.976 0.682
As 4g 0.439 0.674 0.938
As 4g 0.170 0.583 0.361
As 4g 0.027 0.770 0.445
Se 4g 0.386 0.835 0.480
Se 2f 0.500 0.546 0.750
Se 4g 0.273 0.833 0.825
Se 4g 0.191 0.675 0.136
Se 2e 0.000 0.428 0.250
Se 2e 0.000 0.075 0.750
As has 2 or 3 Se at 2.38–2.40 Å; As–As contacts of 2.53–2.60 Å.

The relaxation of As8Se9 on the coarser k-mesh, printed by the script:
step   energy/eV  volume/Å³  force/(eV/Å)  pressure/GPa  cycles
   1  -486.83083   1040.752        0.1288        -0.707      11
   2  -486.93729   1020.071        0.1405        -0.572      10
   3  -487.05727    995.386        0.1139        -0.403      10
   4  -487.14173    969.458        0.0818        -0.163      12
   5  -487.17481     943.27        0.0277         0.053      11
   6  -487.17492    942.758        0.0255         0.067      12
   7  -487.17883    946.102        0.0076         0.019      11

VASP's OSZICAR for As8Se9, on the final 3×3×3 k-mesh:
       N       E                     dE             d eps       ncg     rms          rms(c)
DAV:   1    -0.487183511859E+03   -0.48718E+03   -0.86523E+00  4464   0.128E+01    0.187E+00
DAV:   2    -0.487185912539E+03   -0.24007E-02   -0.34288E-01  5016   0.390E+00    0.106E+00
DAV:   3    -0.487180817009E+03    0.50955E-02   -0.80336E-02  5704   0.159E+00    0.227E-01
DAV:   4    -0.487183501571E+03   -0.26846E-02   -0.33162E-02  4712   0.108E+00    0.127E-01
DAV:   5    -0.487183675831E+03   -0.17426E-03   -0.54230E-03  6040   0.131E+00    0.578E-02
DAV:   6    -0.487184307897E+03   -0.63207E-03   -0.67548E-03  5896   0.303E-01    0.334E-02
DAV:   7    -0.487184401176E+03   -0.93279E-04   -0.13816E-03  4224   0.241E-01    0.147E-02
DAV:   8    -0.487184396373E+03    0.48033E-05   -0.14425E-04  2960   0.135E-01    0.445E-03
DAV:   9    -0.487184414070E+03   -0.17697E-04   -0.17772E-04  3248   0.354E-02    0.310E-03
DAV:  10    -0.487184416393E+03   -0.23224E-05   -0.23128E-05  2648   0.191E-02
   1 F= -.48718442E+03 E0= -.48718442E+03  d E =-.112706E-21

Further known sources of error: an incomplete relaxation.
